# A search for the full decomposition for F1-1: Ba12Mg7Be2As6Cl24

Its self-consistent runs, the preliminary ones and those for corrections included. Energies and band edges depend on the cutoff and k-points, and different programs and functionals share no zero
| Program | Functional | Cutoff (eV) | Cell | Å³/atom | k-points | Energy (eV) | Pressure (GPa) | Largest force (eV/Å) |
| --- | --- | --- | --- | --- | --- | --- | --- | --- |
| VASP | r2scan+rvv10 (spin) | 500 | Mg24As16 | 23.670 | 3 | −356.75130 |  | 0.0248 |
| VASP | r2scan+rvv10 | 600 | Mg24As16 | 23.324 | 3 | −356.80963 | 0.010 | 0.0025 |
| VASP | r2scan+rvv10 | 600 | Mg24As16 | 23.324 | 4 | −356.83126 | 0.024 | 0.0031 |
| VASP | r2scan+rvv10 (spin) | 500 | Ba4Cl8 | 29.701 | 8 | −191.42531 |  | 0.0569 |
| VASP | r2scan+rvv10 | 600 | Ba4Cl8 | 28.907 | 6 | −191.47069 | 0.034 | 0.0091 |
| VASP | r2scan+rvv10 | 600 | Ba4Cl8 | 28.907 | 18 | −191.47476 | 0.089 | 0.0081 |
| VASP | r2scan+rvv10 (spin) | 500 | Mg1Be2As2 | 15.918 | 12 | −43.49693 |  | 0.1117 |
| VASP | r2scan+rvv10 | 600 | Mg1Be2As2 | 15.760 | 12 | −43.50403 | −0.032 | 0.0061 |
| VASP | r2scan+rvv10 | 600 | Mg1Be2As2 | 15.760 | 38 | −43.55583 | −0.034 | 0.0327 |
| VASP | r2scan+rvv10 (spin) | 500 | Ba10As6 | 38.234 | 4 | −379.73511 |  | 0.1894 |
| VASP | r2scan+rvv10 (spin) | 600 | Ba10As6 | 36.977 | 6 | −379.89473 | −0.003 | 0.0058 |
| VASP | r2scan+rvv10 | 500 | Ba10As6 | 36.977 | 6 | −379.37752 |  | 0.1562 |
| VASP | r2scan+rvv10 (spin) | 500 | Ba10As6 | 36.977 | 6 | −379.87212 |  | 0.0060 |
| VASP | r2scan+rvv10 (spin) | 600 | Ba10As6 | 36.977 | 12 | −379.90784 | 0.015 | 0.0049 |
| VASP | r2scan+rvv10 (spin) | 500 | Ba2Mg17 | 26.619 | 6 | −124.38679 |  | 0.1197 |
| VASP | r2scan+rvv10 | 600 | Ba2Mg17 | 26.362 | 6 | −124.40910 | 0.008 | 0.0261 |
| VASP | r2scan+rvv10 | 600 | Ba2Mg17 | 26.362 | 16 | −124.53538 | −0.048 | 0.1299 |
| VASP | r2scan+rvv10 (spin) | 500 | Ba4Mg8 | 34.560 | 6 | −142.82924 |  | 0.0403 |
| VASP | r2scan+rvv10 (spin) | 600 | Ba4Mg8 | 33.324 | 8 | −142.72686 | 0.016 | 0.0040 |
| VASP | r2scan+rvv10 (spin) | 600 | Ba4Mg8 | 33.323 | 8 | −142.72686 | 0.017 | 0.0039 |
| VASP | r2scan+rvv10 | 600 | Ba4Mg8 | 33.324 | 21 | −142.84449 | 0.033 | 0.0430 |
| VASP | r2scan+rvv10 | 600 | Ba4Mg8 | 33.412 | 21 | −142.86534 | −0.021 | 0.0038 |
